# A search under pressure: Rb3Sb5Br28

DFT here is VASP in r²SCAN+rVV10.

S3 at 5 GPa, as DFT relaxed it:
P1; a 8.806, b 11.665, c 11.844, α 64.0, β 69.4, γ 70.7
Rb 0.506 0.086 0.211
Rb 0.854 0.578 0.973
Rb 0.189 0.913 0.988
Sb 0.705 0.000 0.856
Sb 0.811 0.400 0.716
Sb 0.984 0.018 0.321
Sb 0.333 0.509 0.083
Sb 0.234 0.636 0.635
Br 0.776 0.166 0.634
Br 0.772 0.641 0.653
Br 0.996 0.177 0.089
Br 0.631 0.379 0.013
Br 0.342 0.348 0.310
Br 0.863 0.863 0.290
Br 0.066 0.376 0.800
Br 0.589 0.874 0.789
Br 0.673 0.832 0.090
Br 0.222 0.593 0.452
Br 0.966 0.875 0.556
Br 0.455 0.652 0.122
Br 0.364 0.670 0.846
Br 0.275 0.898 0.244
Br 0.475 0.434 0.679
Br 0.418 0.131 0.925
Br 0.648 0.611 0.365
Br 0.698 0.414 0.339
Br 0.422 0.806 0.518
Br 0.980 0.403 0.497
Br 0.218 0.374 0.028
Br 0.685 0.137 0.386
Br 0.040 0.625 0.161
Br 0.101 0.167 0.357
Br 0.005 0.853 0.822
Br 0.369 0.216 0.609
Br 0.831 0.107 0.942
Br 0.212 0.066 0.667
Rb has 10 or 11 Br at 3.28–3.83 Å; Sb has 3 or 6 Br at 2.47–2.64 Å; Br–Br contacts of 2.31–2.33 Å.

VASP's OSZICAR for S3 at 5 GPa, and the stress from its OUTCAR, to which the script adds a correction for the finite basis (the Pulay stress):
       N       E                     dE             d eps       ncg     rms          rms(c)
DAV:   1    -0.563543957656E+03   -0.56354E+03   -0.97811E+00  8264   0.199E+01    0.802E+01
DAV:   2    -0.563546851087E+03   -0.28934E-02   -0.14505E+00  8944   0.114E+01    0.530E+01
DAV:   3    -0.563548502647E+03   -0.16516E-02   -0.58420E-01  9496   0.445E+00    0.201E+01
DAV:   4    -0.563520260051E+03    0.28243E-01   -0.26586E-01  9496   0.271E+00    0.803E+00
DAV:   5    -0.563524998871E+03   -0.47388E-02   -0.67646E-02 10120   0.130E+00    0.332E+00
DAV:   6    -0.563526184177E+03   -0.11853E-02   -0.13265E-02 10560   0.444E-01    0.148E+00
DAV:   7    -0.563526362249E+03   -0.17807E-03   -0.59576E-03 10536   0.256E-01    0.154E+00
DAV:   8    -0.563526369563E+03   -0.73136E-05   -0.17313E-03 10120   0.150E-01    0.195E-01
DAV:   9    -0.563526420718E+03   -0.51155E-04   -0.54870E-04  9776   0.816E-02    0.100E-01
DAV:  10    -0.563526424345E+03   -0.36267E-05   -0.15865E-04  7304   0.435E-02    0.352E-01
DAV:  11    -0.563526432310E+03   -0.79648E-05   -0.62889E-05  5440   0.516E-02
   1 F= -.56352643E+03 E0= -.56352643E+03  d E =-.107514E-12
  in kB      49.68763    49.74117    49.72087    -0.00739     0.00961     0.00445
  external pressure =       49.72 kB  Pullay stress =        0.00 kB

S59 at 5 GPa, as DFT relaxed it:
P1; a 6.998, b 12.333, c 12.850, α 103.6, β 105.0, γ 102.8
Rb 0.923 0.876 0.158
Rb 0.334 0.624 0.247
Rb 0.517 0.127 0.070
Sb 0.882 0.998 0.855
Sb 0.062 0.579 0.789
Sb 0.590 0.010 0.375
Sb 0.677 0.491 0.040
Sb 0.585 0.396 0.465
Br 0.807 0.894 0.651
Br 0.232 0.275 0.591
Br 0.423 0.890 0.159
Br 0.858 0.623 0.247
Br 0.893 0.356 0.075
Br 0.775 0.855 0.393
Br 0.983 0.380 0.814
Br 0.168 0.154 0.841
Br 0.011 0.112 0.073
Br 0.683 0.612 0.468
Br 0.740 0.149 0.574
Br 0.378 0.384 0.090
Br 0.484 0.643 0.012
Br 0.878 0.119 0.319
Br 0.062 0.474 0.587
Br 0.140 0.879 0.904
Br 0.223 0.379 0.337
Br 0.742 0.363 0.309
Br 0.229 0.083 0.567
Br 0.694 0.590 0.724
Br 0.990 0.637 0.012
Br 0.278 0.874 0.396
Br 0.503 0.380 0.834
Br 0.358 0.138 0.323
Br 0.615 0.104 0.816
Br 0.366 0.687 0.540
Br 0.614 0.844 0.891
Br 0.175 0.793 0.624
Rb has 12 Br at 3.29–4.01 Å; Sb has 3 to 6 Br at 2.49–2.99 Å; Br–Br contacts of 2.30–2.35 Å.

VASP's OSZICAR for S59 at 5 GPa, and the stress from its OUTCAR, to which the script adds a correction for the finite basis (the Pulay stress):
       N       E                     dE             d eps       ncg     rms          rms(c)
DAV:   1    -0.563237106478E+03   -0.56324E+03   -0.10725E+01  7496   0.244E+01    0.794E+01
DAV:   2    -0.563202389695E+03    0.34717E-01   -0.17636E+00  7760   0.109E+01    0.501E+01
DAV:   3    -0.563182665633E+03    0.19724E-01   -0.58968E-01  8176   0.499E+00    0.976E+00
DAV:   4    -0.563172523005E+03    0.10143E-01   -0.22009E-01  7720   0.280E+00    0.421E+00
DAV:   5    -0.563176861479E+03   -0.43385E-02   -0.64628E-02  8976   0.130E+00    0.338E+00
DAV:   6    -0.563178265116E+03   -0.14036E-02   -0.11397E-02  9072   0.364E-01    0.385E+00
DAV:   7    -0.563178850610E+03   -0.58549E-03   -0.42054E-03  9120   0.173E-01    0.661E-01
DAV:   8    -0.563178186829E+03    0.66378E-03   -0.20123E-03  8904   0.157E-01    0.183E+00
DAV:   9    -0.563177979167E+03    0.20766E-03   -0.23924E-03  8168   0.146E-01    0.111E+00
DAV:  10    -0.563178015089E+03   -0.35923E-04   -0.67213E-04  7608   0.146E-01    0.576E-01
DAV:  11    -0.563178020663E+03   -0.55734E-05   -0.12018E-04  4608   0.566E-02    0.441E-01
DAV:  12    -0.563178009013E+03    0.11650E-04   -0.13458E-04  5360   0.658E-02    0.928E-02
DAV:  13    -0.563178012694E+03   -0.36811E-05   -0.44356E-05  4008   0.671E-02
   1 F= -.56317801E+03 E0= -.56317801E+03  d E =-.283100E-17
  in kB      49.99910    50.16074    50.20282    -0.09838    -0.09665     0.08249
  external pressure =       50.12 kB  Pullay stress =        0.00 kB

S6 at 5 GPa, as DFT relaxed it:
P1; a 8.664, b 11.742, c 11.969, α 64.8, β 68.9, γ 70.2
Rb 0.186 0.204 0.094
Rb 0.571 0.947 0.585
Rb 0.922 0.010 0.900
Sb 0.438 0.856 0.993
Sb 0.067 0.728 0.415
Sb 0.683 0.335 0.009
Sb 0.064 0.083 0.511
Sb 0.681 0.525 0.394
Br 0.452 0.635 0.162
Br 0.917 0.654 0.647
Br 0.748 0.103 0.167
Br 0.931 0.028 0.385
Br 0.008 0.311 0.347
Br 0.817 0.413 0.113
Br 0.768 0.799 0.367
Br 0.728 0.808 0.847
Br 0.389 0.094 0.838
Br 0.732 0.451 0.607
Br 0.577 0.557 0.871
Br 0.769 0.127 0.652
Br 0.122 0.849 0.661
Br 0.970 0.298 0.854
Br 0.411 0.690 0.458
Br 0.556 0.921 0.121
Br 0.311 0.412 0.683
Br 0.527 0.349 0.442
Br 0.207 0.499 0.846
Br 0.124 0.511 0.403
Br 0.355 0.031 0.363
Br 0.399 0.347 0.181
Br 0.192 0.166 0.615
Br 0.566 0.243 0.907
Br 0.301 0.818 0.857
Br 0.887 0.715 0.096
Br 0.131 0.925 0.120
Br 0.138 0.555 0.091
Rb has 9 or 11 Br at 3.25–3.75 Å; Sb has 3 or 6 Br at 2.47–2.64 Å; Br–Br contacts of 2.34–2.35 Å.

VASP's OSZICAR for S6 at 5 GPa, and the stress from its OUTCAR, to which the script adds a correction for the finite basis (the Pulay stress):
       N       E                     dE             d eps       ncg     rms          rms(c)
DAV:   1     0.463531254111E+04    0.46353E+04   -0.94482E+04  9564   0.109E+04
DAV:   2     0.140215986919E+04   -0.32332E+04   -0.29119E+04  9704   0.226E+03
DAV:   3    -0.137460458737E+03   -0.15396E+04   -0.14449E+04 10506   0.503E+02
DAV:   4    -0.532889502110E+03   -0.39543E+03   -0.37673E+03 10624   0.365E+02
DAV:   5    -0.620838428824E+03   -0.87949E+02   -0.84783E+02 10640   0.237E+02
DAV:   6    -0.631805094093E+03   -0.10967E+02   -0.10586E+02  8690   0.136E+02    0.311E+02
DAV:   7    -0.567577164539E+03    0.64228E+02   -0.42047E+01  9696   0.389E+01    0.135E+02
DAV:   8    -0.566174439263E+03    0.14027E+01   -0.47537E+00 10432   0.163E+01    0.440E+01
DAV:   9    -0.565106114103E+03    0.10683E+01   -0.17142E+00 10632   0.928E+00    0.188E+01
DAV:  10    -0.563495232034E+03    0.16109E+01   -0.26004E+00  9960   0.220E+01    0.274E+01
DAV:  11    -0.564269589854E+03   -0.77436E+00   -0.58336E+00  9752   0.254E+01    0.333E+01
DAV:  12    -0.564182630787E+03    0.86959E-01   -0.14514E+00  9048   0.563E+00    0.317E+01
DAV:  13    -0.564278897050E+03   -0.96266E-01   -0.15720E-01  9144   0.343E+00    0.283E+01
DAV:  14    -0.563497716520E+03    0.78118E+00   -0.13209E+00  9552   0.186E+01    0.272E+00
DAV:  15    -0.563538864267E+03   -0.41148E-01   -0.59297E-01  8896   0.238E+00    0.165E+00
DAV:  16    -0.563537004776E+03    0.18595E-02   -0.69949E-02  9016   0.216E+00    0.157E+00
DAV:  17    -0.563527344844E+03    0.96599E-02   -0.70673E-02  9920   0.265E+00    0.388E+00
DAV:  18    -0.563517391608E+03    0.99532E-02   -0.13915E-02  9168   0.593E-01    0.256E+00
DAV:  19    -0.563506191566E+03    0.11200E-01   -0.21068E-02  9640   0.695E-01    0.202E+00
DAV:  20    -0.563507881504E+03   -0.16899E-02   -0.60295E-03  9088   0.673E-01    0.976E-01
DAV:  21    -0.563507278496E+03    0.60301E-03   -0.17916E-03  9656   0.221E-01    0.738E-01
DAV:  22    -0.563503715705E+03    0.35628E-02   -0.80899E-03  9472   0.738E-01    0.331E-01
DAV:  23    -0.563503982355E+03   -0.26665E-03   -0.36197E-03  9080   0.247E-01    0.447E-01
DAV:  24    -0.563504019213E+03   -0.36858E-04   -0.31626E-04  7608   0.168E-01    0.168E-01
DAV:  25    -0.563503896586E+03    0.12263E-03   -0.61997E-04  8304   0.275E-01    0.345E-01
DAV:  26    -0.563503911308E+03   -0.14723E-04   -0.38965E-04  8136   0.941E-02    0.158E-01
DAV:  27    -0.563503881371E+03    0.29937E-04   -0.11694E-05  3696   0.683E-02    0.903E-02
DAV:  28    -0.563503881636E+03   -0.26499E-06   -0.19483E-04  7680   0.525E-02    0.162E-01
DAV:  29    -0.563503879754E+03    0.18819E-05   -0.15798E-05  3808   0.665E-02
   1 F= -.56350388E+03 E0= -.56350388E+03  d E =-.982613E-28
  in kB      49.23905    49.21565    49.20475    -0.01596     0.01131    -0.01392
  external pressure =       49.22 kB  Pullay stress =        0.00 kB

S1 at 5 GPa, as DFT relaxed it:
P1; a 8.617, b 11.911, c 11.962, α 62.4, β 69.8, γ 72.0
Rb 0.507 0.800 0.903
Rb 0.145 0.026 0.410
Rb 0.829 0.004 0.081
Sb 0.317 0.128 0.993
Sb 0.125 0.347 0.556
Sb 0.012 0.657 0.001
Sb 0.674 0.892 0.498
Sb 0.516 0.545 0.476
Br 0.270 0.364 0.831
Br 0.295 0.281 0.370
Br 0.994 0.893 0.833
Br 0.373 0.953 0.621
Br 0.675 0.661 0.658
Br 0.313 0.623 0.864
Br 0.943 0.183 0.621
Br 0.438 0.182 0.127
Br 0.331 0.895 0.160
Br 0.231 0.633 0.598
Br 0.065 0.431 0.166
Br 0.545 0.850 0.357
Br 0.679 0.123 0.336
Br 0.127 0.736 0.116
Br 0.535 0.302 0.555
Br 0.612 0.061 0.871
Br 0.353 0.584 0.317
Br 0.917 0.523 0.434
Br 0.702 0.407 0.175
Br 0.504 0.490 0.050
Br 0.796 0.936 0.635
Br 0.897 0.607 0.866
Br 0.969 0.831 0.371
Br 0.719 0.717 0.132
Br 0.022 0.175 0.124
Br 0.603 0.371 0.800
Br 0.202 0.073 0.856
Br 0.869 0.346 0.831
Rb has 9 or 11 Br at 3.28–3.81 Å; Sb has 3 or 6 Br at 2.51–2.59 Å; Br–Br contacts of 2.34–2.79 Å.

VASP's OSZICAR for S1 at 5 GPa, and the stress from its OUTCAR, to which the script adds a correction for the finite basis (the Pulay stress):
       N       E                     dE             d eps       ncg     rms          rms(c)
DAV:   1    -0.563479967007E+03   -0.56348E+03   -0.89507E+00  8576   0.201E+01    0.471E+01
DAV:   2    -0.563479061376E+03    0.90563E-03   -0.10700E+00  9040   0.106E+01    0.307E+01
DAV:   3    -0.563476458028E+03    0.26033E-02   -0.41769E-01  9656   0.431E+00    0.914E+00
DAV:   4    -0.563465878515E+03    0.10580E-01   -0.18516E-01  9040   0.246E+00    0.418E+00
DAV:   5    -0.563469234844E+03   -0.33563E-02   -0.52124E-02  9856   0.131E+00    0.882E-01
DAV:   6    -0.563470075422E+03   -0.84058E-03   -0.12295E-02 10584   0.418E-01    0.110E+00
DAV:   7    -0.563470267644E+03   -0.19222E-03   -0.41966E-03 10536   0.215E-01    0.760E-01
DAV:   8    -0.563470315522E+03   -0.47878E-04   -0.12162E-03 10344   0.111E-01    0.351E-01
DAV:   9    -0.563470369244E+03   -0.53721E-04   -0.46561E-04  9344   0.754E-02    0.570E-01
DAV:  10    -0.563470376103E+03   -0.68597E-05   -0.17255E-04  7160   0.470E-02    0.283E-01
DAV:  11    -0.563470381635E+03   -0.55317E-05   -0.55846E-05  4648   0.545E-02
   1 F= -.56347038E+03 E0= -.56347038E+03  d E =-.306461E-20
  in kB      49.73230    49.99133    50.07401    -0.04680    -0.03277     0.01196
  external pressure =       49.93 kB  Pullay stress =        0.00 kB

SbBr3 at 5 GPa, as DFT relaxed it:
P21/c; a 6.250, b 9.032, c 7.875, α 90.0, β 108.8, γ 90.0
Sb 4e 0.969 0.202 0.825
Br 4e 0.637 0.251 0.528
Br 4e 0.771 0.939 0.813
Br 4e 0.227 0.066 0.677
Sb has 6 Br at 2.58–3.09 Å.

VASP's OSZICAR for SbBr3 at 5 GPa, and the stress from its OUTCAR, to which the script adds a correction for the finite basis (the Pulay stress):
       N       E                     dE             d eps       ncg     rms          rms(c)
DAV:   1    -0.267632782498E+03   -0.26763E+03   -0.32838E+00  4312   0.145E+01    0.104E+00
DAV:   2    -0.267633971276E+03   -0.11888E-02   -0.29718E-01  4816   0.657E+00    0.699E-01
DAV:   3    -0.267641295992E+03   -0.73247E-02   -0.60682E-02  5152   0.196E+00    0.447E-01
DAV:   4    -0.267642490262E+03   -0.11943E-02   -0.71809E-03  4616   0.137E+00    0.245E-01
DAV:   5    -0.267642376933E+03    0.11333E-03   -0.20179E-03  5080   0.470E-01    0.507E-02
DAV:   6    -0.267642511379E+03   -0.13445E-03   -0.21615E-04  4400   0.189E-01    0.310E-02
DAV:   7    -0.267642477483E+03    0.33895E-04   -0.17781E-05  2200   0.799E-02    0.489E-03
DAV:   8    -0.267642490518E+03   -0.13035E-04   -0.41847E-06  1952   0.592E-02    0.538E-03
DAV:   9    -0.267642487890E+03    0.26282E-05   -0.27922E-06  1904   0.264E-02
   1 F= -.26764249E+03 E0= -.26764249E+03  d E =-.629332E-13
  in kB      50.05405    48.88214    49.65444     0.00000     0.00000     0.13041
  external pressure =       49.53 kB  Pullay stress =        0.00 kB

RbSbBr6 at 5 GPa, as DFT relaxed it:
C2/c; a 11.972, b 6.133, c 11.953, α 90.0, β 100.3, γ 90.0
Rb 4e 0.000 0.917 0.250
Sb 4d 0.750 0.750 0.500
Br 8f 0.566 0.908 0.387
Br 8f 0.792 0.581 0.317
Br 8f 0.860 0.911 0.965
Rb has 12 Br at 3.44–3.59 Å; Sb has 6 Br at 2.54–2.57 Å.

VASP's OSZICAR for RbSbBr6 at 5 GPa, and the stress from its OUTCAR, to which the script adds a correction for the finite basis (the Pulay stress):
       N       E                     dE             d eps       ncg     rms          rms(c)
DAV:   1    -0.252631806471E+03   -0.25263E+03   -0.37382E+00  3952   0.104E+01    0.331E+01
DAV:   2    -0.252620445193E+03    0.11361E-01   -0.26937E-01  4656   0.581E+00    0.216E+01
DAV:   3    -0.252627799039E+03   -0.73538E-02   -0.19526E-01  4456   0.311E+00    0.197E+01
DAV:   4    -0.252614603629E+03    0.13195E-01   -0.53219E-02  4312   0.180E+00    0.441E+00
DAV:   5    -0.252617143545E+03   -0.25399E-02   -0.26796E-02  4384   0.339E-01    0.900E-01
DAV:   6    -0.252617926686E+03   -0.78314E-03   -0.33634E-03  4440   0.422E-01    0.343E+00
DAV:   7    -0.252617686331E+03    0.24036E-03   -0.82038E-04  3864   0.112E-01    0.263E+00
DAV:   8    -0.252617552895E+03    0.13344E-03   -0.37882E-04  3784   0.929E-02    0.126E+00
DAV:   9    -0.252617540962E+03    0.11934E-04   -0.12231E-04  2408   0.418E-02    0.741E-01
DAV:  10    -0.252617536114E+03    0.48477E-05   -0.32085E-05  2128   0.350E-02    0.473E-01
DAV:  11    -0.252617532381E+03    0.37332E-05   -0.23405E-05  2112   0.357E-02
   1 F= -.25261753E+03 E0= -.25261753E+03  d E =-.901113E-27
  in kB      49.81746    49.60020    49.81370     0.00000     0.00000     0.00571
  external pressure =       49.74 kB  Pullay stress =        0.00 kB

Br at 5 GPa, as DFT relaxed it:
Cmce; a 6.119, b 3.939, c 8.385, α 90.0, β 90.0, γ 90.0
Br 8f 0.500 0.660 0.619
Br–Br contacts of 2.36 Å.

VASP's OSZICAR for Br at 5 GPa, and the stress from its OUTCAR, to which the script adds a correction for the finite basis (the Pulay stress):
       N       E                     dE             d eps       ncg     rms          rms(c)
DAV:   1    -0.520098612434E+02   -0.52010E+02   -0.50400E-01  6336   0.406E+00    0.357E-01
DAV:   2    -0.520106727791E+02   -0.81154E-03   -0.14195E-02  7552   0.572E-01    0.232E-01
DAV:   3    -0.520105392270E+02    0.13355E-03   -0.33090E-03  6920   0.288E-01    0.391E-02
DAV:   4    -0.520105348715E+02    0.43555E-05   -0.45051E-04  7344   0.925E-02    0.264E-02
DAV:   5    -0.520105544651E+02   -0.19594E-04   -0.44951E-05  7136   0.382E-02    0.711E-03
DAV:   6    -0.520105536953E+02    0.76986E-06   -0.26608E-06  7440   0.697E-03
   1 F= -.52010554E+02 E0= -.52010554E+02  d E =-.585130E-12
  in kB      49.47147    49.84792    51.08872     0.00000     0.00000     0.00000
  external pressure =       50.14 kB  Pullay stress =        0.00 kB
